# The insertion of one atom for F1-8: Cs3MgZnNiF9

Its self-consistent runs, the preliminary ones and those for corrections included. Energies and band edges depend on the cutoff and k-points, and different programs and functionals share no zero
| Program | Functional | Cutoff (eV) | Cell | Å³/atom | k-points | Energy (eV) | Pressure (GPa) | Largest force (eV/Å) |
| --- | --- | --- | --- | --- | --- | --- | --- | --- |
| VASP | r2scan+rvv10 (spin) | 600 | Cs6Mg2Zn2Ni2F18Li1 | 15.548 | 4 | −351.75311 | 1.548 | 0.9196 |
| VASP | r2scan+rvv10 (spin) | 600 | Cs6Mg2Zn2Ni2F18Li1 | 15.548 | 4 | −351.75311 | 1.550 | 0.9162 |
| VASP | r2scan+rvv10 (spin) | 600 | Cs6Mg2Zn2Ni2F18Li1 | 15.642 | 4 | −352.39294 | 0.014 | 0.0307 |
| VASP | r2scan+rvv10 (spin) | 600 | Cs6Mg2Zn2Ni2F18Li1 | 15.520 | 4 | −351.72922 | 1.680 | 0.9118 |
| VASP | r2scan+rvv10 (spin) | 600 | Cs6Mg2Zn2Ni2F18Li1 | 15.520 | 4 | −351.72922 | 1.682 | 0.9129 |
| VASP | r2scan+rvv10 (spin) | 600 | Cs6Mg2Zn2Ni2F18Li1 | 15.596 | 4 | −352.39759 | 0.013 | 0.0312 |
| VASP | r2scan+rvv10 (spin) | 600 | Cs6Mg2Zn2Ni2F18Li1 | 15.603 | 4 | −352.39775 | −0.005 | 0.0281 |
| VASP | r2scan+rvv10 (spin) | 600 | Cs6Mg2Zn2Ni2F18Li1 | 15.613 | 4 | −352.39783 | 0.034 | 0.0113 |
| VASP | r2scan+rvv10 (spin) | 600 | Cs6Mg2Zn2Ni2F18Li1 | 15.603 | 4 | −352.39794 | 0.003 | 0.0060 |
| VASP | r2scan+rvv10 (spin) | 600 | Cs6Mg2Zn2Ni2F18Li1 | 15.603 | 11 | −352.39892 | −0.002 | 0.0062 |
| VASP | r2scan+rvv10 (spin) | 600 | Cs6Mg2Zn2Ni2F18 | 15.883 | 4 | −348.40779 | 0.034 | 0.0021 |
| VASP | r2scan+rvv10 (spin) | 600 | Cs6Mg2Zn2Ni2F18 | 15.883 | 11 | −348.40908 | −0.038 | 0.0020 |
| VASP | r2scan+rvv10 (spin) | 600 | Cs6Mg2Zn2Ni2F18 | 15.925 | 4 | −348.41096 | −0.028 | 0.0069 |
| VASP | r2scan+rvv10 (spin) | 600 | Cs6Mg2Zn2Ni2F18 | 15.925 | 11 | −348.40808 | −0.166 | 0.0058 |
